# Phonons of S2 in DFT: MnSnOF6

Calculated with VASP (r²SCAN+rVV10) and phonopy.

## The displacements

| Run | Atom | Displacement (Å) | Energy above the undisplaced cell (meV) | Restoring force over displacement (eV/Å²) | Electronic steps |
| --- | --- | --- | --- | --- | --- |
| 1 | O 1 | −0.0098 −0.0174 0.0000 | 2.99 | 7.007 | 25 |
| 2 | O 1 | −0.0004 0.0000 0.0200 | 10.95 | 54.170 | 25 |
| 3 | O 4 | −0.0098 −0.0174 0.0000 | 2.86 | 5.553 | 25 |
| 4 | O 4 | −0.0004 0.0000 0.0200 | 11.96 | 60.484 | 25 |
| 5 | F 7 | 0.0200 0.0000 −0.0000 | 3.09 | 7.028 | 25 |
| 6 | F 7 | −0.0004 0.0000 0.0200 | 3.22 | 6.687 | 25 |
| 7 | F 7 | −0.0098 −0.0174 0.0000 | 4.40 | 14.231 | 25 |
| 8 | F 10 | 0.0200 0.0000 −0.0000 | 2.18 | 3.985 | 24 |
| 9 | F 10 | −0.0004 0.0000 0.0200 | 3.77 | 9.930 | 25 |
| 10 | F 10 | −0.0098 −0.0174 0.0000 | 4.55 | 12.786 | 25 |
| 11 | F 13 | 0.0200 0.0000 −0.0000 | 2.76 | 4.409 | 25 |
| 12 | F 13 | −0.0004 0.0000 0.0200 | 3.50 | 9.610 | 23 |
| 13 | F 13 | −0.0098 −0.0174 0.0000 | 3.85 | 12.286 | 25 |
| 14 | F 16 | 0.0200 0.0000 −0.0000 | 2.95 | 6.491 | 24 |
| 15 | F 16 | −0.0004 0.0000 0.0200 | 2.81 | 7.114 | 25 |
| 16 | F 16 | −0.0098 −0.0174 0.0000 | 4.96 | 15.535 | 25 |
| 17 | F 19 | −0.0098 −0.0174 0.0000 | 2.66 | 5.230 | 25 |
| 18 | F 19 | −0.0004 0.0000 0.0200 | 1.65 | 6.532 | 25 |
| 19 | F 22 | −0.0098 −0.0174 0.0000 | 2.77 | 4.675 | 26 |
| 20 | F 22 | −0.0004 0.0000 0.0200 | 2.41 | 12.093 | 25 |
| 21 | F 31 | −0.0098 −0.0174 0.0000 | 2.80 | 5.386 | 25 |
| 22 | F 31 | −0.0004 0.0000 0.0200 | 0.96 | 6.276 | 25 |
| 23 | F 34 | −0.0098 −0.0174 0.0000 | 2.29 | 4.117 | 25 |
| 24 | F 34 | −0.0004 0.0000 0.0200 | 2.36 | 11.623 | 25 |
| 25 | Mn 43 | −0.0098 −0.0174 0.0000 | 3.28 | 8.279 | 26 |
| 26 | Mn 43 | −0.0004 0.0000 0.0200 | 2.17 | 11.169 | 26 |
| 27 | Mn 46 | −0.0098 −0.0174 0.0000 | 3.46 | 9.209 | 25 |
| 28 | Mn 46 | −0.0004 0.0000 0.0200 | 2.15 | 12.000 | 25 |
| 29 | Sn 49 | −0.0098 −0.0174 0.0000 | 8.66 | 34.878 | 25 |
| 30 | Sn 49 | −0.0004 0.0000 0.0200 | 6.85 | 34.117 | 26 |
| 31 | Sn 52 | −0.0098 −0.0174 0.0000 | 8.66 | 35.078 | 25 |
| 32 | Sn 52 | −0.0004 0.0000 0.0200 | 6.98 | 34.473 | 25 |
| 33 | O 1 | 0.0098 0.0174 −0.0000 | 3.01 | 6.311 | 25 |
| 34 | O 1 | 0.0004 0.0000 −0.0200 | 12.00 | 60.672 | 25 |
| 35 | O 4 | 0.0098 0.0174 −0.0000 | 2.85 | 6.301 | 25 |
| 36 | O 4 | 0.0004 0.0000 −0.0200 | 10.90 | 53.930 | 26 |
| 37 | F 7 | −0.0200 −0.0000 0.0000 | 3.03 | 6.859 | 25 |
| 38 | F 7 | 0.0004 0.0000 −0.0200 | 2.81 | 6.805 | 25 |
| 39 | F 7 | 0.0098 0.0174 −0.0000 | 4.84 | 15.290 | 26 |
| 40 | F 10 | −0.0200 −0.0000 0.0000 | 2.75 | 3.923 | 26 |
| 41 | F 10 | 0.0004 0.0000 −0.0200 | 3.47 | 9.577 | 25 |
| 42 | F 10 | 0.0098 0.0174 −0.0000 | 3.83 | 12.418 | 25 |
| 43 | F 13 | −0.0200 −0.0000 0.0000 | 2.36 | 4.464 | 25 |
| 44 | F 13 | 0.0004 0.0000 −0.0200 | 3.76 | 9.925 | 25 |
| 45 | F 13 | 0.0098 0.0174 −0.0000 | 4.47 | 12.693 | 25 |
| 46 | F 16 | −0.0200 −0.0000 0.0000 | 3.01 | 6.658 | 25 |
| 47 | F 16 | 0.0004 0.0000 −0.0200 | 3.35 | 7.003 | 25 |
| 48 | F 16 | 0.0098 0.0174 −0.0000 | 4.39 | 14.460 | 24 |
| 49 | F 19 | 0.0098 0.0174 −0.0000 | 2.79 | 5.316 | 25 |
| 50 | F 19 | 0.0004 0.0000 −0.0200 | 1.01 | 6.764 | 26 |
| 51 | F 22 | 0.0098 0.0174 −0.0000 | 2.45 | 4.719 | 25 |
| 52 | F 22 | 0.0004 0.0000 −0.0200 | 2.28 | 11.386 | 25 |
| 53 | F 31 | 0.0098 0.0174 −0.0000 | 2.68 | 5.345 | 25 |
| 54 | F 31 | 0.0004 0.0000 −0.0200 | 1.50 | 6.068 | 25 |
| 55 | F 34 | 0.0098 0.0174 −0.0000 | 2.68 | 4.086 | 25 |
| 56 | F 34 | 0.0004 0.0000 −0.0200 | 2.42 | 12.295 | 25 |
| 57 | Mn 43 | 0.0098 0.0174 −0.0000 | 3.41 | 8.689 | 25 |
| 58 | Mn 43 | 0.0004 0.0000 −0.0200 | 2.17 | 10.446 | 25 |
| 59 | Mn 46 | 0.0098 0.0174 −0.0000 | 3.41 | 8.617 | 25 |
| 60 | Mn 46 | 0.0004 0.0000 −0.0200 | 2.50 | 11.027 | 25 |
| 61 | Sn 49 | 0.0098 0.0174 −0.0000 | 8.60 | 34.866 | 26 |
| 62 | Sn 49 | 0.0004 0.0000 −0.0200 | 6.78 | 34.111 | 24 |
| 63 | Sn 52 | 0.0098 0.0174 −0.0000 | 8.69 | 35.086 | 25 |
| 64 | Sn 52 | 0.0004 0.0000 −0.0200 | 6.80 | 34.529 | 25 |

## The run that the report quotes

```
DAV:  19    -0.512840567965E+03   -0.60760E-04   -0.26907E-04 13152   0.135E-01    0.126E-01
DAV:  20    -0.512840606573E+03   -0.38608E-04   -0.48733E-05 11280   0.639E-02    0.711E-02
DAV:  21    -0.512840637700E+03   -0.31127E-04   -0.15215E-05  8320   0.476E-02    0.310E-02
DAV:  22    -0.512840658179E+03   -0.20479E-04   -0.19046E-05  9408   0.329E-02    0.709E-03
DAV:  23    -0.512840665458E+03   -0.72786E-05   -0.35773E-06  6096   0.342E-02    0.316E-03
DAV:  24    -0.512840670718E+03   -0.52607E-05   -0.13717E-06  5400   0.173E-02    0.228E-03
DAV:  25    -0.512840670682E+03    0.36169E-07   -0.13376E-06  5232   0.148E-02
   1 F= -.51284067E+03 E0= -.51284067E+03  d E =-.430042E-25  mag=    36.0000
```

```
  FREE ENERGIE OF THE ION-ELECTRON SYSTEM (eV)
  ---------------------------------------------------
  free  energy   TOTEN  =      -512.84067068 eV

  energy  without entropy=     -512.84067068  energy(sigma->0) =     -512.84067068
 POSITION                                       TOTAL-FORCE (eV/Angst)
 -----------------------------------------------------------------------------------
      2.74583      0.00000      7.74450        -0.750136     -0.000000      1.202291
      7.46059     -2.79658      7.76148        -0.005196      0.000084      0.003262
      2.74544     -5.59317      7.76450        -0.005196     -0.000084      0.003262
      3.37564      0.00000      6.73420         0.747956      0.000000     -1.189313
     -1.33950     -2.79658      6.73722         0.005016     -0.000099     -0.004860
      3.37564     -5.59317      6.73420         0.005016      0.000099     -0.004860
      5.09839     -1.40679      8.60681        -0.004187     -0.001813     -0.010245
      0.38324     -4.20337      8.60982         0.000865     -0.005045     -0.008319
      5.09839     -6.99996      8.60681         0.001943     -0.004016     -0.008186
      2.02685     -6.98816      3.37061         0.012650      0.007785     -0.003916
      2.02685     -1.39499      3.37061         0.012109      0.007114     -0.002766
      6.74200     -4.19157      3.36759         0.012309      0.007254     -0.003499
      5.74975     -1.39618      5.96110        -0.006579     -0.008199      0.001091
      1.03460     -4.19277      5.96412        -0.007856     -0.006821      0.001233
     -3.68054     -6.98935      5.96714        -0.006282     -0.007431      0.000586
      2.73713     -1.40519      0.77915        -0.001206      0.008698      0.009188
     -1.97801     -4.20178      0.78217        -0.001434      0.008623      0.010923
      2.73713     -6.99836      0.77915        -0.002010      0.008240      0.010650
      4.39333      0.00000      3.99440        -0.001162      0.000000     -0.016730
     -0.32181     -2.79658      3.99742        -0.001756      0.000122     -0.014440
      4.39333     -5.59317      3.99440        -0.001756     -0.000122     -0.014440
      7.43573      0.00000      7.95207         0.012274      0.000000      0.001843
      2.72058     -2.79658      7.95509         0.014914      0.002364     -0.000379
     -1.99457     -5.59317      7.95810         0.014914     -0.002364     -0.000379
     -1.97801     -6.98456      0.78217        -0.001206     -0.008698      0.009188
      7.45228     -1.39139      0.77613        -0.002010     -0.008240      0.010650
      2.73713     -4.18798      0.77915        -0.001434     -0.008623      0.010923
      1.03460     -6.99357      5.96412        -0.006579      0.008199      0.001091
      1.03460     -1.40040      5.96412        -0.006282      0.007431      0.000586
      5.74975     -4.19698      5.96110        -0.007856      0.006821      0.001233
      8.10798      0.00000      5.34705         0.002469      0.000000      0.009421
      3.39283     -2.79658      5.35007         0.001355      0.000359      0.009697
     -1.32232     -5.59317      5.35309         0.001355     -0.000359      0.009697
      5.09421      0.00000      1.41178        -0.014500     -0.000000     -0.004363
      0.37906     -2.79658      1.41479        -0.015535     -0.000150     -0.003184
      5.09421     -5.59317      1.41178        -0.015535      0.000150     -0.003184
      0.38324     -6.98296      8.60982        -0.004187      0.001813     -0.010245
      0.38324     -1.38979      8.60982         0.001943      0.004016     -0.008186
      5.09839     -4.18638      8.60681         0.000865      0.005045     -0.008319
      6.74200     -1.40159      3.36759         0.012650     -0.007785     -0.003916
      2.02685     -4.19818      3.37061         0.012309     -0.007254     -0.003499
     -2.68829     -6.99476      3.37363         0.012109     -0.007114     -0.002766
     -0.07713      0.00000      7.07388        -0.007239     -0.000000      0.005872
      4.63802     -2.79658      7.07086        -0.002913     -0.000065      0.000839
     -0.07713     -5.59317      7.07388        -0.002913      0.000065      0.000839
      3.16932      0.00000      2.28392        -0.002164      0.000000      0.011449
     -1.54583     -2.79658      2.28694        -0.001029      0.001167      0.012623
      3.16932     -5.59317      2.28392        -0.001029     -0.001167      0.012623
      6.17518      0.00000      9.47602         0.005512      0.000000      0.001964
      1.46004     -2.79658      9.47903         0.003144      0.004861      0.000488
     -3.25511     -5.59317      9.48205         0.003144     -0.004861      0.000488
      6.25322      0.00000      4.66414        -0.006368     -0.000000     -0.004935
      1.53807     -2.79658      4.66716        -0.001644     -0.001380     -0.009536
     -3.17708     -5.59317      4.67018        -0.001644      0.001380     -0.009536
 -----------------------------------------------------------------------------------
    total drift:                               -0.012377     -0.000012      0.027109
```

## Frequencies at the wave vectors that the supercell holds, in THz

(−0.333, 0.333, 0.000): 2.06 2.25 2.46 2.51 2.67 2.81 2.82 3.00 3.09 3.50 3.56 3.71 4.05 4.17 4.33 4.43 4.56 4.62 4.87 4.94 5.12 5.27 5.60 5.73 5.79 6.07 6.30 6.32 6.54 6.77 6.82 6.89 7.02 7.41 7.47 8.09 8.73 8.87 9.01 9.10 9.30 14.14 14.27 15.30 15.48 16.02 16.55 16.68 16.72 17.56 18.02 18.20 18.43 48.45
